# A pull to the peak of the stress for F1-1: Ca5Mg4H14S2

Its self-consistent runs, the preliminary ones and those for corrections included. Energies and band edges depend on the cutoff and k-points, and different programs and functionals share no zero. A gap that is reported also takes in k-points off these meshes
| Program | Functional | Cutoff (eV) | Cell | Å³/atom | k-points | Energy (eV) | Band edges on its mesh (eV) | Pressure (GPa) | Largest force (eV/Å) |
| --- | --- | --- | --- | --- | --- | --- | --- | --- | --- |
| Our DFT code | r2scan+rvv10 | 500 | Ca10Mg8H28S4 | 12.221 | 10 | −37721.19204 | 4.6508 7.8475 | −0.002 | 0.0028 |
| Our DFT code | r2scan+rvv10 | 500 | Ca10Mg8H28S4 | 12.221 | 36 | −37721.19204 | 4.7364 7.8340 | −0.002 | 0.0028 |
| Our DFT code | r2scan+rvv10 | 500 | Ca10Mg8H28S4 | 12.274 | 14 | −37721.17679 | 4.6425 7.8129 | −0.164 | 0.0008 |
| Our DFT code | r2scan+rvv10 | 500 | Ca10Mg8H28S4 | 12.397 | 14 | −37721.16000 | 4.5575 7.7304 | −0.722 | 0.0009 |
| Our DFT code | r2scan+rvv10 | 500 | Ca10Mg8H28S4 | 12.397 | 14 | −37721.16416 | 4.5316 7.7181 | −0.635 | 0.0014 |
| Our DFT code | r2scan+rvv10 | 500 | Ca10Mg8H28S4 | 12.274 | 14 | −37721.16343 | 4.6447 7.8095 | −0.151 | 0.0011 |
| Our DFT code | r2scan+rvv10 | 500 | Ca10Mg8H28S4 | 12.274 | 14 | −37721.16716 | 4.6270 7.8059 | −0.145 | 0.0007 |
| Our DFT code | r2scan+rvv10 | 500 | Ca10Mg8H28S4 | 12.274 | 14 | −37721.16030 | 4.6429 7.8108 | −0.172 | 0.0007 |
| Our DFT code | r2scan+rvv10 | 500 | Ca10Mg8H28S4 | 12.298 | 14 | −37721.17730 | 4.6223 7.7957 | −0.260 | 0.0020 |
| Our DFT code | r2scan+rvv10 | 500 | Ca10Mg8H28S4 | 12.522 | 14 | −37720.96860 | 4.4254 7.6203 | −0.918 | 0.0013 |
| Our DFT code | r2scan+rvv10 | 500 | Ca10Mg8H28S4 | 12.529 | 14 | −37720.96878 | 4.4220 7.6173 | −0.947 | 0.0013 |
| Our DFT code | r2scan+rvv10 | 500 | Ca10Mg8H28S4 | 12.825 | 14 | −37720.38479 | 4.1296 7.3743 | −1.547 | 0.0020 |
| Our DFT code | r2scan+rvv10 | 500 | Ca10Mg8H28S4 | 12.837 | 14 | −37720.38563 | 4.1244 7.3706 | −1.594 | 0.0011 |
| Our DFT code | r2scan+rvv10 | 500 | Ca10Mg8H28S4 | 13.133 | 14 | −37719.60525 | 3.7977 7.1109 | −1.867 | 0.0045 |
| Our DFT code | r2scan+rvv10 | 500 | Ca10Mg8H28S4 | 13.130 | 14 | −37719.60722 | 3.7987 7.1119 | −1.855 | 0.0099 |
| Our DFT code | r2scan+rvv10 | 500 | Ca10Mg8H28S4 | 13.411 | 14 | −37718.77281 | 3.6700 6.8651 | −1.944 | 0.0076 |
| Our DFT code | r2scan+rvv10 | 500 | Ca10Mg8H28S4 | 13.417 | 14 | −37718.77499 | 3.6668 6.8578 | −1.944 | 0.0028 |
| Our DFT code | r2scan+rvv10 | 500 | Ca10Mg8H28S4 | 13.692 | 14 | −37717.92890 | 3.5153 6.6379 | −1.856 | 0.0079 |
| Our DFT code | r2scan+rvv10 | 500 | Ca10Mg8H28S4 | 13.710 | 14 | −37717.93705 | 3.4781 6.6380 | −1.893 | 0.0040 |
| Our DFT code | r2scan+rvv10 | 500 | Ca10Mg8H28S4 | 13.709 | 14 | −37717.93732 | 3.4756 6.6415 | −1.888 | 0.0111 |
| Our DFT code | r2scan+rvv10 | 500 | Ca10Mg8H28S4 | 13.275 | 14 | −37719.19568 | 3.7002 6.9787 | −1.900 | 0.0038 |
| Our DFT code | r2scan+rvv10 | 500 | Ca10Mg8H28S4 | 13.277 | 14 | −37719.19590 | 3.6999 6.9770 | −1.908 | 0.0068 |
| Our DFT code | r2scan+rvv10 | 500 | Ca10Mg8H28S4 | 13.564 | 14 | −37718.34945 | 3.5834 6.7493 | −1.947 | 0.0064 |
